# HSE06 under pressure for F1-1: Sr2CdSi6Pb3O18

Its self-consistent runs, the preliminary ones and those for corrections included. Energies and band edges depend on the cutoff and k-points, and different programs and functionals share no zero. A gap that is reported also takes in k-points off these meshes
| Program | Functional | Cutoff (eV) | Cell | Å³/atom | k-points | Energy (eV) | Band edges on its mesh (eV) | Pressure (GPa) | Largest force (eV/Å) |
| --- | --- | --- | --- | --- | --- | --- | --- | --- | --- |
| Our DFT code | r2scan+rvv10 | 500 | Sr4Pb6Cd2Si12O36 | 13.838 | 31 | −130441.27385 | 6.3020 10.4813 | −0.066 | 0.0016 |
| Our DFT code | r2scan+rvv10 | 500 | Sr4Pb6Cd2Si12O36 | 13.977 | 31 | −130441.22989 | 6.1374 10.3224 | −0.831 | 0.0011 |
| Our DFT code | r2scan+rvv10 | 500 | Sr4Pb6Cd2Si12O36 | 13.977 | 31 | −130441.23803 | 6.1742 10.3330 | −0.713 | 0.0015 |
| Our DFT code | r2scan+rvv10 | 500 | Sr4Pb6Cd2Si12O36 | 13.977 | 31 | −130441.23998 | 6.1368 10.3361 | −0.722 | 0.0008 |
| Our DFT code | r2scan+rvv10 | 500 | Sr4Pb6Cd2Si12O36 | 13.838 | 31 | −130441.26319 | 6.3135 10.4623 | −0.069 | 0.0023 |
| Our DFT code | r2scan+rvv10 | 500 | Sr4Pb6Cd2Si12O36 | 13.838 | 31 | −130441.25366 | 6.3013 10.4674 | −0.085 | 0.0023 |
| Our DFT code | r2scan+rvv10 | 500 | Sr4Pb6Cd2Si12O36 | 13.838 | 31 | −130441.25773 | 6.2961 10.4927 | −0.096 | 0.0006 |
| Our DFT code | r2scan+rvv10 | 500 | Sr4Pb6Cd2Si12O36 | 13.564 | 31 | −130441.20479 | 6.6108 10.7812 | 1.444 | 0.0017 |
| Our DFT code | r2scan+rvv10 | 500 | Sr4Pb6Cd2Si12O36 | 14.117 | 31 | −130441.19607 | 6.0014 10.1832 | −1.390 | 0.0008 |
| Our DFT code | r2scan+rvv10 | 500 | Sr4Pb6Cd2Si12O36 | 13.564 | 31 | −130441.20489 | 6.6116 10.7813 | 1.442 | 0.0017 |
| Our DFT code | r2scan+rvv10 | 500 | Sr4Pb6Cd2Si12O36 | 14.117 | 31 | −130441.19602 | 6.0006 10.1832 | −1.390 | 0.0008 |
| Our DFT code | hse06 | 500 | Sr4Pb6Cd2Si12O36 | 13.838 | 6 | −130278.85853 | 5.7553 10.8354 |  |  |
| Our DFT code | r2scan+rvv10 | 500 | Sr4Pb6Cd2Si12O36 | 13.564 | 7 | −130441.20493 | 6.6057 10.8416 |  |  |
| Our DFT code | r2scan+rvv10 | 500 | Sr4Pb6Cd2Si12O36 | 13.838 | 7 | −130441.27387 | 6.2860 10.5001 |  |  |
| Our DFT code | r2scan+rvv10 | 500 | Sr4Pb6Cd2Si12O36 | 14.117 | 7 | −130441.19611 | 5.9876 10.2030 |  |  |
| Our DFT code | hse06 | 500 | Sr4Pb6Cd2Si12O36 | 13.564 | 6 | −130278.59016 | 6.0787 11.1446 |  |  |
| Our DFT code | hse06 | 500 | Sr4Pb6Cd2Si12O36 | 13.838 | 6 | −130278.86892 | 5.7643 10.8419 |  |  |
| Our DFT code | hse06 | 500 | Sr4Pb6Cd2Si12O36 | 14.117 | 6 | −130279.00338 | 5.4578 10.5422 |  |  |
